# Powder patterns and thermal motion: PoGeO3, polymorph S8

DFT here is VASP in r²SCAN+rVV10.

The nominal charges in PoGeO3 are Po +2, Ge +4 and O -2.

Conventional cell of polymorph S8 at 300 K, from DFT's static cell and PET-MAD's expansion by zero-point and thermal motion together
| Space group | a (Å) | b | c | α (°) | β | γ |
| --- | --- | --- | --- | --- | --- | --- |
| P1 | 4.607 | 11.051 | 22.447 | 77.9 | 90.5 | 90.0 |

Its highest X-ray peaks from 2θ = 3.1° to 70°, simulated for a wavelength of 1.5406 Å and lines 0.12° wide, each given by the reflection that adds the most at its top
| h k l | d (Å) | 2θ (°) | Peak's height (highest = 100) |
| --- | --- | --- | --- |
| 0 1 2 | 8.661 | 10.20 | 100 |
| 0 2 4 | 4.331 | 20.49 | 68 |
| 1 1 −1 | 4.107 | 21.62 | 51 |
| 0 0 6 | 3.658 | 24.32 | 55 |
| −1 2 1 | 3.538 | 25.15 | 67 |
| 1 0 6 | 2.851 | 31.35 | 43 |

Mean square displacements in S8 at 300 K, in PET-MAD (Å²)
| O | Ge | Po |
| --- | --- | --- |
| 0.0164 | 0.0102 | 0.0179 |

Limits and warnings
Texture, absorption, anomalous scattering and diffuse scattering are left out.
The peaks' angles have no error bar, since PET-MAD's relaxed structure is too far from DFT's for their lines to be compared.
For these phonons DFT's structure of S8 was relaxed afresh in PET-MAD, which changed it by 1.2% in volume and up to 0.31 Å in an atom's place. Only the thermal motion and expansion come from the result, which can differ from the search's structure too.
No separate long-range electric term is added to the phonons, so the splitting of longitudinal from transverse optical modes is missing at Γ and rough near it.
No neutron scattering length is tabulated for Po in pymatgen, so there is no neutron pattern.

Potential
The potential here is PET-MAD (pet-mad-s v1.6.0), an open one that learned r²SCAN and covers these elements. It has no spin–orbit coupling, and no bar covers that. Po is given a mass of 208.98, and the heat and damage of radioactive decay are left out.
